# A search for the whole electrode reaction for S2: La2Cr5O18

Its self-consistent runs, the preliminary ones and those for corrections included. Energies and band edges depend on the cutoff and k-points, and different programs and functionals share no zero
| Program | Functional | Cutoff (eV) | Cell | Å³/atom | k-points | Energy (eV) | Pressure (GPa) | Largest force (eV/Å) |
| --- | --- | --- | --- | --- | --- | --- | --- | --- |
| VASP | r2scan+rvv10 (spin) | 500 | O8 | 12.975 | 12 | −45.84282 |  | 0.6843 |
| VASP | r2scan+rvv10 (spin) | 600 | O8 | 16.454 | 12 | −46.56325 | 0.070 | 0.0352 |
| VASP | r2scan+rvv10 (spin) | 600 | O8 | 16.393 | 9 | −46.56359 | 0.007 | 0.0042 |
| VASP | r2scan+rvv10 | 500 | O8 | 16.393 | 9 | −40.87265 |  | 0.2181 |
| VASP | r2scan+rvv10 (spin) | 500 | O8 | 16.393 | 9 | −46.54343 |  | 0.1065 |
| VASP | r2scan+rvv10 (spin) | 500 | O8 | 16.393 | 9 | −46.54144 |  | 0.0978 |
| VASP | r2scan+rvv10 (spin) | 500 | O16 | 16.393 | 9 | −93.06972 |  | 0.0945 |
| VASP | r2scan+rvv10 (spin) | 500 | O16 | 16.393 | 10 | −93.08538 |  | 0.0902 |
| VASP | r2scan+rvv10 (spin) | 600 | O8 | 16.393 | 26 | −46.56325 | −0.108 | 0.0045 |
| VASP | r2scan+rvv10 (spin) | 500 | O8 | 12.975 | 24 | −45.84319 |  | 0.6848 |
| VASP | r2scan+rvv10 (spin) | 500 | O8 | 12.975 | 24 | −46.15198 |  | 0.6853 |
| VASP | r2scan+rvv10 (spin) | 500 | O16 | 12.975 | 22 | −92.15458 |  | 0.7489 |
| VASP | r2scan+rvv10 (spin) | 500 | Cr2O4 | 9.446 | 15 | −69.44684 |  | 0.5802 |
| VASP | r2scan+rvv10 (spin) | 600 | Cr2O4 | 9.347 | 24 | −69.55404 | 0.159 | 0.0104 |
| VASP | r2scan+rvv10 | 500 | Cr2O4 | 9.347 | 36 | −67.06453 |  | 0.4733 |
| VASP | r2scan+rvv10 (spin) | 500 | Cr2O4 | 9.347 | 36 | −69.50842 |  | 0.0402 |
| VASP | r2scan+rvv10 (spin) | 500 | Cr2O4 | 9.347 | 36 | −69.07031 |  | 0.0189 |
| VASP | r2scan+rvv10 (spin) | 500 | Cr4O8 | 9.347 | 27 | −138.33828 |  | 0.5509 |
| VASP | r2scan+rvv10 (spin) | 500 | Cr2O4 | 9.347 | 36 | −69.50250 |  | 0.0164 |
| VASP | r2scan+rvv10 (spin) | 500 | Cr4O8 | 9.347 | 28 | −138.38355 |  | 0.1858 |
| VASP | r2scan+rvv10 (spin) | 500 | Cr4O8 | 9.347 | 20 | −138.32255 |  | 0.5491 |
| VASP | r2scan+rvv10 (spin) | 500 | Cr2O4 | 10.667 | 33 | −68.79815 |  | 0.2760 |
| VASP | r2scan+rvv10 (spin) | 500 | Cr2O4 | 10.667 | 33 | −68.33418 |  | 0.6252 |
| VASP | r2scan+rvv10 (spin) | 500 | Cr4O8 | 10.667 | 18 | −136.88034 |  | 0.5671 |
| VASP | r2scan+rvv10 (spin) | 600 | Cr4O8 | 9.329 | 15 | −138.52762 | 0.013 | 0.0085 |
| VASP | r2scan+rvv10 (spin) | 600 | Cr2O4 | 9.347 | 90 | −69.55144 | 0.165 | 0.0389 |
| VASP | r2scan+rvv10 (spin) | 600 | Cr4O8 | 9.329 | 50 | −138.52613 | 0.019 | 0.0126 |
| VASP | r2scan+rvv10 (spin) | 500 | La4Cr2O12 | 14.199 | 9 | −274.66912 |  | 0.3532 |
| VASP | r2scan+rvv10 | 600 | La4Cr2O12 | 14.051 | 7 | −274.71534 | 0.109 | 0.0179 |
| VASP | r2scan+rvv10 | 600 | La4Cr2O12 | 14.051 | 35 | −274.71527 | 0.309 | 0.0174 |
| VASP | r2scan+rvv10 (spin) | 500 | Cr2O4 | 9.441 | 15 | −69.49959 |  | 0.0066 |
| VASP | r2scan+rvv10 (spin) | 600 | Cr2O4 | 9.351 | 24 | −69.55397 | 0.070 | 0.0089 |
| VASP | r2scan+rvv10 | 500 | Cr2O4 | 9.351 | 36 | −67.06225 |  | 0.4787 |
| VASP | r2scan+rvv10 (spin) | 500 | Cr2O4 | 9.351 | 36 | −69.50835 |  | 0.0331 |
| VASP | r2scan+rvv10 (spin) | 500 | Cr2O4 | 9.351 | 36 | −69.07006 |  | 0.0234 |
| VASP | r2scan+rvv10 (spin) | 500 | Cr4O8 | 9.351 | 18 | −138.33702 |  | 0.5544 |
| VASP | r2scan+rvv10 (spin) | 500 | Cr2O4 | 9.351 | 36 | −69.50260 |  | 0.0087 |
| VASP | r2scan+rvv10 (spin) | 500 | Cr4O8 | 9.351 | 28 | −138.38333 |  | 0.1787 |
| VASP | r2scan+rvv10 (spin) | 500 | Cr4O8 | 9.351 | 20 | −138.32241 |  | 0.5362 |
| VASP | r2scan+rvv10 (spin) | 500 | Cr2O4 | 10.671 | 33 | −68.79477 |  | 0.2729 |
| VASP | r2scan+rvv10 (spin) | 500 | Cr2O4 | 10.671 | 33 | −68.33126 |  | 0.6326 |
| VASP | r2scan+rvv10 (spin) | 500 | Cr4O8 | 10.671 | 18 | −136.87305 |  | 0.5642 |
| VASP | r2scan+rvv10 (spin) | 600 | Cr2O4 | 9.351 | 90 | −69.55148 | 0.059 | 0.0321 |
| VASP | r2scan+rvv10 (spin) | 500 | La2Cr2O8 | 15.032 | 6 | −171.89046 |  | 0.1850 |
| VASP | r2scan+rvv10 (spin) | 600 | La2Cr2O8 | 14.815 | 6 | −171.94965 | 0.084 | 0.0098 |
| VASP | r2scan+rvv10 (spin) | 600 | La2Cr2O8 | 14.815 | 22 | −171.95066 | 0.092 | 0.0097 |
| VASP | r2scan+rvv10 | 500 | La2Cr2O8 | 14.815 | 9 | −171.14293 |  | 0.2483 |
| VASP | r2scan+rvv10 (spin) | 500 | La2Cr2O8 | 14.815 | 9 | −171.91254 |  | 0.0075 |
| VASP | r2scan+rvv10 (spin) | 500 | La2Cr2O8 | 14.815 | 9 | −171.93600 |  | 0.0214 |
| VASP | r2scan+rvv10 (spin) | 500 | La4Cr4O16 | 14.815 | 14 | −343.83373 |  | 0.0179 |
| VASP | r2scan+rvv10 (spin) | 500 | La2Cr2O8 | 14.815 | 13 | −171.90978 |  | 0.0078 |
| VASP | r2scan+rvv10 (spin) | 500 | La2Cr2O8 | 16.906 | 13 | −170.45986 |  | 1.6157 |
| VASP | r2scan+rvv10 (spin) | 500 | La2Cr2O8 | 16.906 | 13 | −170.40031 |  | 1.5952 |
| VASP | r2scan+rvv10 (spin) | 500 | La4Cr4O16 | 16.906 | 14 | −341.03152 |  | 1.6682 |
| VASP | r2scan+rvv10 (spin) | 600 | La2Cr2O8 | 14.815 | 18 | −171.97441 | 0.001 | 0.0178 |
| VASP | r2scan+rvv10 (spin) | 500 | La2O3 | 16.195 | 12 | −94.50095 |  | 0.1397 |
| VASP | r2scan+rvv10 | 600 | La2O3 | 16.242 | 9 | −94.50314 | −0.191 | 0.0098 |
| VASP | r2scan+rvv10 | 600 | La2O3 | 16.242 | 38 | −94.50379 | 0.005 | 0.0106 |
| VASP | r2scan+rvv10 (spin) | 500 | Li2O1 | 7.961 | 16 | −19.90133 |  | 0.0000 |
| VASP | r2scan+rvv10 | 600 | Li2O1 | 7.968 | 10 | −19.90801 | 0.002 | 0.0000 |
| VASP | r2scan+rvv10 | 600 | Li2O1 | 7.968 | 35 | −19.90823 | 0.003 | 0.0000 |
| VASP | r2scan+rvv10 (spin) | 500 | Li16O8 | 7.962 | 12 | −159.20865 |  | 0.0279 |
| VASP | r2scan+rvv10 | 600 | Li16O8 | 7.965 | 8 | −159.26018 | −0.021 | 0.0316 |
| VASP | r2scan+rvv10 | 600 | Li16O8 | 7.965 | 27 | −159.26097 | −0.023 | 0.0314 |
| VASP | r2scan+rvv10 (spin) | 500 | Li1La2O3 | 14.132 | 17 | −98.47796 |  | 0.2850 |
| VASP | r2scan+rvv10 (spin) | 600 | Li1La2O3 | 14.250 | 26 | −98.49273 | −0.220 | 0.0214 |
| VASP | r2scan+rvv10 (spin) | 500 | Li1La2O3 | 14.250 | 40 | −98.48417 |  | 0.1877 |
| VASP | r2scan+rvv10 | 500 | Li1La2O3 | 14.250 | 40 | −98.46909 |  | 0.1646 |
| VASP | r2scan+rvv10 (spin) | 600 | Li1La2O3 | 14.250 | 110 | −98.48423 | −0.074 | 0.1850 |
| VASP | r2scan+rvv10 (spin) | 600 | Li1La2O3 | 14.266 | 110 | −98.48901 | −0.066 | 0.0026 |
| VASP | r2scan+rvv10 (spin) | 500 | Cr1 | 11.287 | 29 | −16.23287 |  | 0.0000 |
| VASP | r2scan+rvv10 | 600 | Cr1 | 11.220 | 72 | −16.24287 | 0.276 | 0.0000 |
| VASP | r2scan+rvv10 (spin) | 500 | Cr1 | 11.220 | 145 | −16.23006 |  | 0.0000 |
| VASP | r2scan+rvv10 | 500 | Cr1 | 11.220 | 145 | −16.23007 |  | 0.0000 |
| VASP | r2scan+rvv10 (spin) | 500 | Cr2 | 11.220 | 85 | −32.76103 |  | 0.0000 |
| VASP | r2scan+rvv10 (spin) | 500 | Cr2 | 11.220 | 333 | −32.45918 |  | 0.0000 |
| VASP | r2scan+rvv10 (spin) | 500 | Cr4 | 11.220 | 45 | −64.91827 |  | 0.0000 |
| VASP | r2scan+rvv10 (spin) | 500 | Cr4 | 11.220 | 115 | −64.92089 |  | 0.0012 |
| VASP | r2scan+rvv10 (spin) | 500 | Cr1 | 12.804 | 120 | −16.06865 |  | 0.0000 |
| VASP | r2scan+rvv10 (spin) | 500 | Cr2 | 12.804 | 70 | −32.92302 |  | 0.0000 |
| VASP | r2scan+rvv10 (spin) | 500 | Cr1 | 12.804 | 125 | −16.07335 |  | 0.0000 |
| VASP | r2scan+rvv10 (spin) | 600 | Cr2 | 12.816 | 44 | −32.94924 | −0.128 | 0.0000 |
| VASP | r2scan+rvv10 (spin) | 600 | Cr2 | 12.816 | 168 | −32.94985 | −0.246 | 0.0000 |
| VASP | r2scan+rvv10 (spin) | 500 | Cr1 | 12.816 | 120 | −16.06648 |  | 0.0000 |
| VASP | r2scan+rvv10 (spin) | 500 | Cr2 | 12.816 | 70 | −32.92280 |  | 0.0000 |
| VASP | r2scan+rvv10 (spin) | 500 | Cr1 | 12.816 | 125 | −16.07104 |  | 0.0000 |
| VASP | r2scan+rvv10 (spin) | 500 | Cr2 | 12.816 | 333 | −32.14677 |  | 0.0000 |
| VASP | r2scan+rvv10 (spin) | 500 | Cr1 | 12.816 | 145 | −16.07359 |  | 0.0000 |
